# A search for the first reaction for F1-1: Ba3Sr2PbSe6O18

Its self-consistent runs, the preliminary ones and those for corrections included. Energies and band edges depend on the cutoff and k-points, and different programs and functionals share no zero
| Program | Functional | Cutoff (eV) | Cell | Å³/atom | k-points | Energy (eV) | Pressure (GPa) | Largest force (eV/Å) |
| --- | --- | --- | --- | --- | --- | --- | --- | --- |
| VASP | r2scan+rvv10 (spin) | 500 | Ba2Se2O6 | 17.486 | 12 | −138.80840 |  | 0.0664 |
| VASP | r2scan+rvv10 | 600 | Ba2Se2O6 | 17.115 | 11 | −138.82769 | 0.032 | 0.0084 |
| VASP | r2scan+rvv10 | 600 | Ba2Se2O6 | 17.115 | 42 | −138.82790 | 0.006 | 0.0078 |
| VASP | r2scan+rvv10 (spin) | 500 | Pb2Se2O6 | 15.970 | 14 | −185.67066 |  | 0.1150 |
| VASP | r2scan+rvv10 | 600 | Pb2Se2O6 | 15.567 | 11 | −185.69575 | 0.042 | 0.0100 |
| VASP | r2scan+rvv10 | 600 | Pb2Se2O6 | 15.567 | 48 | −185.69539 | 0.017 | 0.0103 |
| VASP | r2scan+rvv10 (spin) | 500 | Sr2Se2O6 | 15.346 | 14 | −123.10687 |  | 0.1273 |
| VASP | r2scan+rvv10 | 600 | Sr2Se2O6 | 15.009 | 11 | −123.12702 | −0.009 | 0.0089 |
| VASP | r2scan+rvv10 | 600 | Sr2Se2O6 | 15.009 | 48 | −123.12686 | −0.021 | 0.0090 |
| VASP | r2scan+rvv10 (spin) | 500 | Pt8Se8 | 19.877 | 6 | −527.49089 |  | 0.1282 |
| VASP | r2scan+rvv10 | 600 | Pt8Se8 | 19.642 | 6 | −527.56257 | 0.029 | 0.0284 |
| VASP | r2scan+rvv10 | 600 | Pt8Se8 | 19.642 | 26 | −527.56258 | 0.008 | 0.0216 |
| VASP | r2scan+rvv10 | 600 | Pt8Se8 | 19.642 | 20 | −527.56280 | 0.006 | 0.0219 |
| VASP | r2scan+rvv10 (spin) | 500 | Pt4Pb2O8 | 13.366 | 19 | −373.93947 |  | 0.1847 |
| VASP | r2scan+rvv10 (spin) | 600 | Pt4Pb2O8 | 13.158 | 26 | −373.98287 | 0.013 | 0.0176 |
| VASP | r2scan+rvv10 | 500 | Pt4Pb2O8 | 13.158 | 42 | −374.00876 |  | 0.0742 |
| VASP | r2scan+rvv10 (spin) | 500 | Pt4Pb2O8 | 13.158 | 42 | −374.00871 |  | 0.0731 |
| VASP | r2scan+rvv10 (spin) | 500 | Pt4Pb2O8 | 13.158 | 42 | −374.00871 |  | 0.0723 |
| VASP | r2scan+rvv10 (spin) | 500 | Pt4Pb2O8 | 13.158 | 42 | −374.00889 |  | 0.0653 |
| VASP | r2scan+rvv10 (spin) | 500 | Pt4Pb2O8 | 13.158 | 42 | −374.00868 |  | 0.0712 |
| VASP | r2scan+rvv10 (spin) | 500 | Pt4Pb2O8 | 13.158 | 42 | −374.00874 |  | 0.0737 |
| VASP | r2scan+rvv10 (spin) | 500 | Pt4Pb2O8 | 13.158 | 42 | −374.00883 |  | 0.0763 |
| VASP | r2scan+rvv10 (spin) | 600 | Pt4Pb2O8 | 13.158 | 128 | −374.10642 | −0.175 | 0.0715 |
| VASP | r2scan+rvv10 (spin) | 600 | Pt4Pb2O8 | 13.158 | 128 | −374.10642 | −0.176 | 0.0717 |
| VASP | r2scan+rvv10 (spin) | 500 | Pb6Se2O10 | 18.627 | 8 | −441.39458 |  | 0.2064 |
| VASP | r2scan+rvv10 | 600 | Pb6Se2O10 | 17.909 | 5 | −441.43919 | 0.008 | 0.0123 |
| VASP | r2scan+rvv10 | 600 | Pb6Se2O10 | 17.909 | 19 | −441.46625 | −0.040 | 0.0143 |
| VASP | r2scan+rvv10 (spin) | 500 | Sr4Se4O12 | 15.347 | 8 | −246.23506 |  | 0.1418 |
| VASP | r2scan+rvv10 | 600 | Sr4Se4O12 | 15.021 | 6 | −246.24660 | −0.024 | 0.0101 |
| VASP | r2scan+rvv10 | 600 | Sr4Se4O12 | 15.021 | 22 | −246.25183 | −0.007 | 0.0173 |
